# A shear to the peak of the stress for S1: TiRe6Si2O18

Its self-consistent runs, the preliminary ones and those for corrections included. Energies and band edges depend on the cutoff and k-points, and different programs and functionals share no zero. A gap that is reported also takes in k-points off these meshes
| Program | Functional | Cutoff (eV) | Cell | Å³/atom | k-points | Energy (eV) | Band edges on its mesh (eV) | Pressure (GPa) | Largest force (eV/Å) |
| --- | --- | --- | --- | --- | --- | --- | --- | --- | --- |
| Our DFT code | r2scan+rvv10 | 500 | Ti1Re6Si2O18 | 9.506 | 18 | −79287.93442 | 14.3819 14.5700 | −0.002 | 0.0096 |
| Our DFT code | r2scan+rvv10 | 500 | Ti1Re6Si2O18 | 9.506 | 35 | −79287.93471 | 14.3817 14.5703 | −0.003 | 0.0083 |
| Our DFT code | r2scan+rvv10 | 500 | Ti1Re6Si2O18 | 9.506 | 25 | −79287.93476 | 14.3625 14.5845 | −0.003 | 0.0084 |
| Our DFT code | r2scan+rvv10 | 500 | Ti1Re6Si2O18 | 9.506 | 82 | −79287.91305 | 14.3820 14.5340 | 0.006 | 0.0004 |
| Our DFT code | r2scan+rvv10 | 500 | Ti1Re6Si2O18 | 9.601 | 82 | −79287.87106 | 14.2035 14.3373 | −3.122 | 0.0007 |
| Our DFT code | r2scan+rvv10 | 500 | Ti1Re6Si2O18 | 9.601 | 82 | −79287.87344 | 14.1467 14.3021 | −3.081 | 0.0005 |
| Our DFT code | r2scan+rvv10 | 500 | Ti1Re6Si2O18 | 9.601 | 82 | −79287.87054 | 14.2032 14.3405 | −3.123 | 0.0005 |
| Our DFT code | r2scan+rvv10 | 500 | Ti1Re6Si2O18 | 9.506 | 82 | −79287.89342 | 14.3825 14.5339 | 0.034 | 0.0008 |
| Our DFT code | r2scan+rvv10 | 500 | Ti1Re6Si2O18 | 9.506 | 82 | −79287.90127 | 14.3823 14.5404 | 0.032 | 0.0017 |
| Our DFT code | r2scan+rvv10 | 500 | Ti1Re6Si2O18 | 9.506 | 82 | −79287.91387 | 14.3820 14.5351 | −0.001 | 0.0003 |
| Our DFT code | r2scan+rvv10 | 500 | Ti1Re6Si2O18 | 9.507 | 82 | −79287.60006 | 14.3940 14.4199 | 0.169 | 0.0009 |
| Our DFT code | r2scan+rvv10 | 500 | Ti1Re6Si2O18 | 9.507 | 152 | −79287.60027 | 14.3757 14.4350 | 0.169 | 0.0021 |
| Our DFT code | r2scan+rvv10 | 500 | Ti1Re6Si2O18 | 9.512 | 152 | −79287.60158 | 14.3719 14.4279 | −0.004 | 0.0019 |
| Our DFT code | r2scan+rvv10 | 500 | Ti1Re6Si2O18 | 9.519 | 152 | −79286.64678 | 14.3228 14.4828 | 0.441 | 0.0077 |
| Our DFT code | r2scan+rvv10 | 500 | Ti1Re6Si2O18 | 9.532 | 82 | −79286.66945 | 14.3145 14.4712 | 0.095 | 0.0028 |
| Our DFT code | r2scan+rvv10 | 500 | Ti1Re6Si2O18 | 9.535 | 82 | −79286.67396 | 14.3291 14.4519 | 0.009 | 0.0055 |
| Our DFT code | r2scan+rvv10 | 500 | Ti1Re6Si2O18 | 9.558 | 82 | −79285.63121 | 14.4126 14.4278 | 1.208 | 0.0085 |
| Our DFT code | r2scan+rvv10 | 500 | Ti1Re6Si2O18 | 9.558 | 152 | −79285.63017 | 14.4073 14.4165 | 1.203 | 0.0078 |
| Our DFT code | r2scan+rvv10 | 500 | Ti1Re6Si2O18 | 9.595 | 152 | −79285.99101 |  | −0.801 | 0.0082 |
| Our DFT code | r2scan+rvv10 | 500 | Ti1Re6Si2O18 | 9.571 | 152 | −79285.99470 |  | −0.112 | 0.0038 |
| Our DFT code | r2scan+rvv10 | 500 | Ti1Re6Si2O18 | 9.567 | 152 | −79285.99477 |  | 0.015 | 0.0128 |
| Our DFT code | r2scan+rvv10 | 500 | Ti1Re6Si2O18 | 9.524 | 152 | −79287.19930 | 14.3534 14.3649 | −0.108 | 0.0051 |
| Our DFT code | r2scan+rvv10 | 500 | Ti1Re6Si2O18 | 9.521 | 152 | −79287.19820 | 14.3445 14.3729 | −0.019 | 0.0028 |
| Our DFT code | r2scan+rvv10 | 500 | Ti1Re6Si2O18 | 9.554 | 82 | −79286.30712 | 14.3958 14.4202 | 0.813 | 0.0043 |
| Our DFT code | r2scan+rvv10 | 500 | Ti1Re6Si2O18 | 9.554 | 152 | −79286.30755 |  | 0.810 | 0.0051 |
| Our DFT code | r2scan+rvv10 | 500 | Ti1Re6Si2O18 | 9.581 | 152 | −79286.40270 |  | −0.377 | 0.0044 |
| Our DFT code | r2scan+rvv10 | 500 | Ti1Re6Si2O18 | 9.570 | 152 | −79286.40372 |  | −0.060 | 0.0018 |
| Our DFT code | r2scan+rvv10 | 500 | Ti1Re6Si2O18 | 9.568 | 152 | −79286.40378 |  | 0.006 | 0.0073 |
| Our DFT code | r2scan+rvv10 | 500 | Ti1Re6Si2O18 | 9.528 | 152 | −79286.94842 | 14.2985 14.4368 | −0.043 | 0.0035 |
| Our DFT code | r2scan+rvv10 | 500 | Ti1Re6Si2O18 | 9.527 | 82 | −79286.94770 | 14.3005 14.4348 | 0.002 | 0.0062 |
| Our DFT code | r2scan+rvv10 | 500 | Ti1Re6Si2O18 | 9.542 | 82 | −79286.38978 | 14.3969 14.4675 | 0.295 | 0.0091 |
| Our DFT code | r2scan+rvv10 | 500 | Ti1Re6Si2O18 | 9.542 | 152 | −79286.38923 | 14.3785 14.4481 | 0.258 | 0.0092 |
| Our DFT code | r2scan+rvv10 | 500 | Ti1Re6Si2O18 | 9.553 | 152 | −79286.42851 |  | 0.314 | 0.0054 |
| Our DFT code | r2scan+rvv10 | 500 | Ti1Re6Si2O18 | 9.592 | 152 | −79286.54389 |  | −0.808 | 0.0098 |
| Our DFT code | r2scan+rvv10 | 500 | Ti1Re6Si2O18 | 9.568 | 152 | −79286.53988 |  | 0.124 | 0.0059 |
| Our DFT code | r2scan+rvv10 | 500 | Ti1Re6Si2O18 | 9.570 | 152 | −79286.55332 |  | −0.039 | 0.0044 |
| Our DFT code | r2scan+rvv10 | 500 | Ti1Re6Si2O18 | 9.568 | 152 | −79286.55379 |  | 0.005 | 0.0124 |
